# Charges and bonding: Li2Cr2AsBr5, polymorph S8

The nominal charges in Li2Cr2AsBr5 are Li +1, Cr +3, As -3 and Br -1.

Charges and bonding of Li2Cr2AsBr5 in polymorph S8
Structure: S8 (P1), 60 atoms
Spins: parallel, the lowest order found in this cell; U − J: Cr 2.1 eV, as calculated in VASP for this composition, chosen within the range tried to match HSE06's moment
No gap as relaxed, with no U and the relaxation's own spin order: S8 (P1)
Method: Bader basins of the density in r²SCAN+U with rVV10, by critic2

Bader charges (e) and basin volumes (Å³), as each element's mean (± is the change with lighter settings, and at least 0.01)
Li: +0.90 ± 0.01, nominal charge +1, volume 3.7
Cr: +1.21 ± 0.01, nominal charge +3, volume 13.1, sites from +1.12 to +1.31
As: -0.54 ± 0.01, nominal charge -3, volume 28.0, sites from -0.70 to -0.46
Br: -0.74 ± 0.01, nominal charge -1, volume 33.9, sites from -0.89 to -0.63
Nominal charges are assumed with the formula, for every polymorph alike, and need not be this structure's oxidation states

Hirshfeld charges (e), as each element's mean
Li +0.11, Cr +0.29, As -0.12, Br -0.14

Least density on the line between neighbours (e/Å³), as a mean, with their mean distance and the ELF there
As–As: 0.40 at 2.63 Å, ELF 0.61
Cr–As: 0.32 at 2.64 Å, ELF 0.34
Cr–Br: 0.29 at 2.62 Å, ELF 0.17
Li–Br: 0.08 at 2.67 Å, ELF 0.02

Range of the smooth density's electrostatic energy at the nuclei, among each element's sites (eV; not core levels: no exchange, correlation or one-centre terms)
Li 0.09, Cr 0.68, As 0.52, Br 0.92

Moments of 0.1 μB or more, in spheres (radii Cr 1.14 Å, As 1.14 Å; the spin outside is missed, so projected moments can be larger)
Cr +3.55, +3.56, +3.44, +3.46, +3.55, +3.50, +3.55, +3.50, +3.45, +3.46, +3.55, +3.56; As -0.20, -0.20

Wall time and hardware
r²SCAN+rVV10+U, self-consistent (for the charges), in VASP at 600 eV, 60 atoms of S8 (P1), 20 k-points, 328 bands: 12765 s on 16 CPU cores (AMD EPYC)
r²SCAN+rVV10+U, ELF of converged orbitals (for the charges), in VASP at 600 eV, 60 atoms of S8 (P1), 20 k-points, 328 bands: 104 s on 16 CPU cores (AMD EPYC)
r²SCAN+U, self-consistent (for the charges' error bars), in VASP at 500 eV, 60 atoms of S8 (P1), 2 k-points, 328 bands: 1232 s on 16 CPU cores (AMD EPYC)
Bader basins in critic2, 60 atoms of S8 (P1), grid 144×180×288: 27.2 s with 16 CPU threads (AMD EPYC)
Hirshfeld charges in critic2, 60 atoms of S8 (P1), grid 144×180×288: 55.9 s with 16 CPU threads (AMD EPYC)
